# Thermal expansion and heat capacity: Zr5Po4F12, polymorph S14

The nominal charges in Zr5Po4F12 are Zr +4, Po -2 and F -1.

Thermal expansion and heat capacity of polymorph S14, from harmonic phonons in PET-MAD
| At 300 K | Value | Error bar | The bar covers |
| --- | --- | --- | --- |
| Volume expansion, first order (10⁻⁶/K) | 56.1 | not calculated | nothing |
| Grüneisen parameter, αBV/Cv | 0.92 | not calculated | nothing |
| Cp (J/(K mol of atoms)) | 22.82 | not calculated | nothing |
| Vibrational entropy (J/(K mol of atoms)) | 29.44 | not calculated | nothing |
| Static bulk modulus (GPa) | 29.6 | not calculated | nothing |
| Cp (J/(g K)) | 0.315 | not calculated | nothing |
| Debye temperature of the hot limit, from the mean square frequency (K) | 519 | not calculated | nothing |

Linear expansion of S14 at 300 K, to first order (10⁻⁶/K)
| Run | Along a | Along b | Along c | Least principal value | Middle | Greatest |
| --- | --- | --- | --- | --- | --- | --- |
| Main | 34.2 | −34.2 | 50.7 | −38.9 | 34.4 | 60.6 |

Against temperature
| T (K) | Volume expansion, first order (10⁻⁶/K) | Volume expansion, quasi-harmonic over volume (10⁻⁶/K) | Cp, first order (J/(g K)) | Bulk modulus, quasi-harmonic over volume (GPa) |
| --- | --- | --- | --- | --- |
| 100 | 40.9 | none | 0.174 | none |
| 200 | 51.6 | none | 0.272 | none |
| 300 | 56.1 | none | 0.315 | none |
| 400 | 58.2 | none | 0.338 | none |

Limits and warnings
No bar covers anharmonicity beyond the quasi-harmonic level or the functional's error.
A repeat of S14 in a supercell of 168 atoms had atoms that moved by 0.77 Å under one sign of the yy strain and 0.08 Å under the other, and so fell into another minimum, so it gives no value, and the results are sensitive to those settings.
For S14 the route over volume gave too little to compare with, so the expansion's bar lacks the two theories' difference, which may be its largest part.
For these phonons DFT's structure of S14 was relaxed afresh in PET-MAD, which changed it by 1.5% in volume and up to 0.73 Å in an atom's place. The phonons are those of the result, which can differ from the search's structure too.
With the force constants interpolated between the supercell's own wave vectors, S14 has imaginary modes down to 0.59i THz, which are left out of any sum that meets them. At q = (1/2, 1/2, 0) in the conventional cell's reciprocal axes, interpolation gives 0.59i THz, and a supercell that holds that wave vector gives 0.60i THz. So the structure may distort when cold, and values that hang on the lowest modes are unsure.
In S14 47% of the rms force at 600 K isn't harmonic, so its values at that temperature and above are rough.
No separate long-range electric term is added to the phonons, so the splitting of longitudinal from transverse optical modes is missing at Γ and rough near it.
Values above room temperature assume that the phase survives.

Potential
The potential here is PET-MAD (pet-mad-s v1.6.0), an open one that learned r²SCAN and covers these elements. It has no spin–orbit coupling, and no bar covers that. Po is given a mass of 208.98, and the heat and damage of radioactive decay are left out.

Wall time and hardware
The relaxation and the phonons at rest, under strain and at each volume, with their tests, in PET-MAD, for S14 (42 atoms in the cell): 1,703 s on 60 CPU cores, of which the potential used 20.


